# More states and competing phases in DFT: YScAl16Hg2O28

DFT here is VASP in r²SCAN+rVV10.

S16, as DFT relaxed it:
P1; a 7.319, b 7.454, c 9.641, α 79.8, β 84.5, γ 81.6
Y 0.689 0.901 0.486
Sc 0.158 0.152 0.462
Al 0.882 0.441 0.706
Al 0.898 0.601 0.971
Al 0.380 0.049 0.185
Al 0.509 0.673 0.197
Al 0.232 0.295 0.892
Al 0.156 0.861 0.958
Al 0.627 0.298 0.221
Al 0.760 0.906 0.173
Al 0.486 0.575 0.904
Al 0.403 0.971 0.736
Al 0.875 0.503 0.405
Al 0.993 0.177 0.185
Al 0.857 0.998 0.744
Al 0.688 0.277 0.942
Al 0.124 0.795 0.231
Al 0.240 0.435 0.188
Hg 0.163 0.715 0.607
Hg 0.443 0.500 0.525
O 0.722 0.540 0.855
O 0.011 0.361 0.552
O 0.212 0.245 0.080
O 0.160 0.001 0.299
O 0.055 0.465 0.828
O 0.543 0.862 0.289
O 0.330 0.861 0.093
O 0.967 0.822 0.861
O 0.342 0.761 0.834
O 0.478 0.490 0.091
O 0.751 0.598 0.567
O 0.107 0.623 0.069
O 0.397 0.236 0.291
O 0.601 0.109 0.078
O 0.226 0.085 0.838
O 0.375 0.004 0.557
O 0.720 0.724 0.082
O 0.655 0.471 0.330
O 0.639 0.958 0.717
O 0.783 0.100 0.296
O 0.829 0.342 0.075
O 0.456 0.360 0.860
O 0.967 0.976 0.574
O 0.985 0.970 0.093
O 0.907 0.738 0.321
O 0.826 0.215 0.795
O 0.287 0.603 0.295
O 0.031 0.354 0.293
Y has 7 O at 2.25–2.49 Å; Sc has 6 O at 2.00–2.36 Å; Al has 4 to 6 O at 1.69–2.18 Å; Hg has 1 or 3 O at 2.23–2.56 Å.

The relaxation of S16 on the coarser k-mesh, printed by the script:
step   energy/eV  volume/Å³  force/(eV/Å)  pressure/GPa  cycles
   1  -550.28195    509.692        0.2574         0.933       9
   2    -550.309    510.743        0.0357          0.01      13

VASP's OSZICAR for S16, on the final 3×3×3 k-mesh:
       N       E                     dE             d eps       ncg     rms          rms(c)
DAV:   1    -0.550442463092E+03   -0.55044E+03   -0.10404E+01  7824   0.162E+01    0.593E+00
DAV:   2    -0.550336455108E+03    0.10601E+00   -0.65204E-01  9976   0.488E+00    0.531E+00
DAV:   3    -0.550322700050E+03    0.13755E-01   -0.12416E-01  9952   0.165E+00    0.273E+00
DAV:   4    -0.550322965521E+03   -0.26547E-03   -0.32464E-02  9832   0.110E+00    0.812E-01
DAV:   5    -0.550321030466E+03    0.19351E-02   -0.83869E-03  9704   0.480E-01    0.219E-01
DAV:   6    -0.550321042801E+03   -0.12334E-04   -0.11076E-03  7992   0.164E-01    0.144E-01
DAV:   7    -0.550321031468E+03    0.11333E-04   -0.13066E-04  8040   0.856E-02
   1 F= -.55032103E+03 E0= -.55032103E+03  d E =-.216371E-52

S20, as DFT relaxed it:
P1; a 7.274, b 7.369, c 9.703, α 81.0, β 83.7, γ 81.5
Y 0.080 0.345 0.517
Sc 0.435 0.061 0.314
Al 0.823 0.968 0.057
Al 0.444 0.104 0.015
Al 0.962 0.645 0.813
Al 0.351 0.520 0.790
Al 0.572 0.726 0.025
Al 0.193 0.843 0.064
Al 0.723 0.404 0.784
Al 0.095 0.259 0.833
Al 0.298 0.461 0.065
Al 0.906 0.575 0.229
Al 0.480 0.195 0.620
Al 0.827 0.013 0.777
Al 0.052 0.171 0.227
Al 0.706 0.348 0.059
Al 0.236 0.897 0.788
Al 0.618 0.791 0.610
Hg 0.154 0.763 0.467
Hg 0.494 0.572 0.372
O 0.477 0.275 0.139
O 0.573 0.854 0.433
O 0.787 0.807 0.917
O 0.027 0.864 0.710
O 0.591 0.920 0.130
O 0.142 0.481 0.716
O 0.178 0.657 0.921
O 0.243 0.033 0.150
O 0.356 0.654 0.136
O 0.545 0.519 0.924
O 0.428 0.264 0.446
O 0.396 0.908 0.929
O 0.785 0.622 0.690
O 0.896 0.413 0.915
O 0.975 0.792 0.159
O 0.853 0.492 0.403
O 0.289 0.303 0.930
O 0.529 0.383 0.691
O 0.095 0.406 0.180
O 0.904 0.237 0.708
O 0.680 0.159 0.922
O 0.713 0.547 0.143
O 0.130 0.108 0.395
O 0.046 0.023 0.930
O 0.264 0.130 0.703
O 0.843 0.157 0.159
O 0.400 0.743 0.695
O 0.655 0.007 0.659
Y has 6 O at 2.15–2.56 Å; Sc has 6 O at 1.99–2.32 Å; Al has 4 to 6 O at 1.73–2.12 Å; Hg has 4 or 5 O at 2.37–2.97 Å.

The relaxation of S20 on the coarser k-mesh, printed by the script:
step   energy/eV  volume/Å³  force/(eV/Å)  pressure/GPa  cycles
   1  -550.26071    508.998        0.2058         0.982       8
   2  -550.29035    509.781        0.1167        -0.052      12
   3  -550.29663    510.229         0.081        -0.209      12
   4  -550.28274    510.604        0.2078         -0.32      16
   5  -550.30263    509.874        0.1195         -0.21      11
   6  -550.32618    508.945         0.279         -0.33      12
   7  -550.34983    508.106        0.5837        -0.478      12
   8  -550.35019    506.802         0.773        -0.254      14
   9  -550.40223    506.505        0.1797         0.091      11
  10  -550.42176    505.671        0.1261         0.137      13
  11  -550.43085    505.893        0.1355         0.085      11
  12   -550.4409    506.056        0.1219         -0.03      12
  13  -550.44519    505.657        0.1664        -0.006      14
  14  -550.45114    505.958        0.0997         0.015      11
  15  -550.45297    506.057        0.0378        -0.012      11

VASP's OSZICAR for S20, on the final 3×3×3 k-mesh:
       N       E                     dE             d eps       ncg     rms          rms(c)
DAV:   1    -0.550567436116E+03   -0.55057E+03   -0.10464E+01  7864   0.163E+01    0.594E+00
DAV:   2    -0.550469369133E+03    0.98067E-01   -0.62805E-01  9968   0.476E+00    0.523E+00
DAV:   3    -0.550456983252E+03    0.12386E-01   -0.11759E-01  9808   0.172E+00    0.266E+00
DAV:   4    -0.550456066421E+03    0.91683E-03   -0.17948E-02  9912   0.894E-01    0.523E-01
DAV:   5    -0.550455778764E+03    0.28766E-03   -0.31466E-03  9576   0.322E-01    0.164E-01
DAV:   6    -0.550455755110E+03    0.23654E-04   -0.39482E-04  8208   0.130E-01    0.103E-01
DAV:   7    -0.550455734935E+03    0.20174E-04   -0.63276E-05  6280   0.493E-02    0.362E-02
DAV:   8    -0.550455734090E+03    0.84542E-06   -0.11638E-05  4160   0.338E-02
   1 F= -.55045573E+03 E0= -.55045573E+03  d E =-.972514E-29

S21, as DFT relaxed it:
P1; a 5.744, b 9.737, c 9.871, α 99.0, β 106.8, γ 90.2
Y 0.921 0.943 0.346
Sc 0.537 0.526 0.583
Al 0.951 0.560 0.408
Al 0.150 0.607 0.810
Al 0.532 0.098 0.573
Al 0.668 0.744 0.845
Al 0.111 0.108 0.740
Al 0.438 0.825 0.376
Al 0.796 0.379 0.091
Al 0.292 0.382 0.094
Al 0.173 0.279 0.359
Al 0.679 0.279 0.361
Al 0.060 0.638 0.112
Al 0.551 0.634 0.116
Al 0.899 0.336 0.820
Al 0.413 0.338 0.820
Al 0.815 0.824 0.626
Al 0.305 0.823 0.627
Hg 0.581 0.076 0.988
Hg 0.318 0.924 0.080
O 0.860 0.674 0.737
O 0.826 0.177 0.679
O 0.370 0.674 0.738
O 0.124 0.428 0.755
O 0.611 0.795 0.250
O 0.584 0.303 0.182
O 0.150 0.815 0.233
O 0.090 0.300 0.180
O 0.289 0.949 0.497
O 0.703 0.951 0.498
O 0.991 0.458 0.996
O 0.708 0.250 0.924
O 0.503 0.722 0.515
O 0.204 0.452 0.453
O 0.861 0.559 0.219
O 0.932 0.176 0.374
O 0.243 0.689 0.991
O 0.200 0.237 0.904
O 0.623 0.892 0.753
O 0.616 0.417 0.739
O 0.756 0.708 0.017
O 0.343 0.175 0.680
O 0.500 0.459 0.998
O 0.107 0.925 0.723
O 0.002 0.731 0.508
O 0.741 0.453 0.454
O 0.454 0.199 0.419
O 0.345 0.561 0.205
Y has 5 O at 2.17–2.24 Å; Sc has 6 O at 1.96–2.35 Å; Al has 4 to 6 O at 1.72–2.09 Å; Hg has 1 or 3 O at 2.10–2.51 Å.

The relaxation of S21 on the coarser k-mesh, printed by the script:
step   energy/eV  volume/Å³  force/(eV/Å)  pressure/GPa  cycles
   1  -550.16952    520.264        0.3193         0.867      10
   2  -550.19937    521.388          0.06         0.009      13
   3  -550.20007     521.41        0.0374        -0.008      13

VASP's OSZICAR for S21, on the final 4×3×3 k-mesh:
       N       E                     dE             d eps       ncg     rms          rms(c)
DAV:   1    -0.550346492170E+03   -0.55035E+03   -0.10254E+01 10864   0.160E+01    0.593E+00
DAV:   2    -0.550214510765E+03    0.13198E+00   -0.66904E-01 13552   0.509E+00    0.527E+00
DAV:   3    -0.550202493157E+03    0.12018E-01   -0.13424E-01 13488   0.162E+00    0.295E+00
DAV:   4    -0.550204392955E+03   -0.18998E-02   -0.41857E-02 13296   0.133E+00    0.801E-01
DAV:   5    -0.550201046132E+03    0.33468E-02   -0.12002E-02 13328   0.614E-01    0.257E-01
DAV:   6    -0.550201005378E+03    0.40754E-04   -0.21872E-03 12104   0.235E-01    0.180E-01
DAV:   7    -0.550200989969E+03    0.15410E-04   -0.21297E-04 11912   0.108E-01    0.513E-02
DAV:   8    -0.550200972510E+03    0.17459E-04   -0.26811E-05  6664   0.453E-02    0.177E-02
DAV:   9    -0.550200970420E+03    0.20897E-05   -0.36332E-05  6344   0.275E-02
   1 F= -.55020097E+03 E0= -.55020097E+03  d E =-.732665E-27

S22, as DFT relaxed it:
P1; a 7.335, b 7.374, c 9.514, α 83.3, β 80.6, γ 81.7
Y 0.859 0.819 0.524
Sc 0.112 0.296 0.529
Al 0.564 0.127 0.284
Al 0.431 0.091 0.024
Al 0.966 0.615 0.820
Al 0.361 0.486 0.765
Al 0.725 0.773 0.115
Al 0.163 0.845 0.052
Al 0.717 0.368 0.779
Al 0.097 0.240 0.832
Al 0.295 0.457 0.050
Al 0.047 0.587 0.254
Al 0.511 0.132 0.594
Al 0.836 0.002 0.816
Al 0.017 0.168 0.234
Al 0.697 0.356 0.062
Al 0.226 0.879 0.774
Al 0.580 0.751 0.815
Hg 0.285 0.867 0.415
Hg 0.470 0.551 0.372
O 0.461 0.287 0.138
O 0.626 0.996 0.444
O 0.772 0.781 0.925
O 0.019 0.834 0.704
O 0.552 0.949 0.168
O 0.147 0.454 0.706
O 0.157 0.648 0.921
O 0.202 0.034 0.140
O 0.267 0.647 0.161
O 0.525 0.512 0.909
O 0.397 0.263 0.427
O 0.389 0.894 0.923
O 0.777 0.602 0.710
O 0.893 0.397 0.921
O 0.934 0.795 0.179
O 0.994 0.547 0.437
O 0.289 0.288 0.918
O 0.547 0.341 0.665
O 0.085 0.385 0.174
O 0.918 0.214 0.705
O 0.665 0.164 0.921
O 0.682 0.549 0.168
O 0.032 0.094 0.419
O 0.046 0.008 0.910
O 0.274 0.100 0.678
O 0.787 0.192 0.201
O 0.409 0.717 0.699
O 0.661 0.964 0.704
Y has 6 O at 2.18–2.57 Å; Sc has 6 O at 2.08–2.26 Å; Al has 4 to 6 O at 1.72–2.12 Å; Hg has 1 or 3 O at 2.25–2.66 Å.

The relaxation of S22 on the coarser k-mesh, printed by the script:
step   energy/eV  volume/Å³  force/(eV/Å)  pressure/GPa  cycles
   1  -550.30073     498.93        0.2601         0.973       9
   2  -550.32707    500.076         0.023         0.004      11

VASP's OSZICAR for S22, on the final 3×3×3 k-mesh:
       N       E                     dE             d eps       ncg     rms          rms(c)
DAV:   1    -0.550448262351E+03   -0.55045E+03   -0.10463E+01  7800   0.164E+01    0.591E+00
DAV:   2    -0.550351149451E+03    0.97113E-01   -0.62566E-01 10016   0.466E+00    0.534E+00
DAV:   3    -0.550336672393E+03    0.14477E-01   -0.12199E-01  9920   0.167E+00    0.264E+00
DAV:   4    -0.550336955801E+03   -0.28341E-03   -0.29416E-02  9824   0.104E+00    0.857E-01
DAV:   5    -0.550335646266E+03    0.13095E-02   -0.65533E-03  9704   0.409E-01    0.189E-01
DAV:   6    -0.550335634867E+03    0.11398E-04   -0.82066E-04  8112   0.143E-01    0.127E-01
DAV:   7    -0.550335642696E+03   -0.78283E-05   -0.85414E-05  7008   0.706E-02
   1 F= -.55033564E+03 E0= -.55033564E+03  d E =-.303035E-11

S23, as DFT relaxed it:
P1; a 7.275, b 7.362, c 9.744, α 81.2, β 83.1, γ 82.0
Y 0.082 0.344 0.520
Sc 0.565 0.077 0.310
Al 0.820 0.970 0.052
Al 0.433 0.108 0.026
Al 0.961 0.647 0.818
Al 0.350 0.523 0.793
Al 0.567 0.728 0.030
Al 0.187 0.850 0.069
Al 0.721 0.405 0.788
Al 0.093 0.263 0.837
Al 0.287 0.462 0.070
Al 0.899 0.583 0.237
Al 0.479 0.194 0.625
Al 0.824 0.017 0.779
Al 0.041 0.172 0.235
Al 0.699 0.358 0.060
Al 0.237 0.898 0.794
Al 0.624 0.789 0.614
Hg 0.129 0.817 0.475
Hg 0.421 0.604 0.379
O 0.471 0.283 0.141
O 0.608 0.851 0.435
O 0.783 0.811 0.920
O 0.027 0.867 0.715
O 0.589 0.924 0.134
O 0.142 0.484 0.720
O 0.966 0.799 0.159
O 0.392 0.913 0.936
O 0.347 0.657 0.137
O 0.544 0.524 0.928
O 0.431 0.247 0.450
O 0.174 0.661 0.922
O 0.785 0.624 0.699
O 0.894 0.416 0.921
O 0.229 0.038 0.156
O 0.888 0.532 0.415
O 0.284 0.307 0.935
O 0.528 0.384 0.696
O 0.083 0.407 0.185
O 0.903 0.241 0.714
O 0.676 0.163 0.927
O 0.705 0.550 0.153
O 0.025 0.116 0.415
O 0.040 0.028 0.934
O 0.262 0.131 0.709
O 0.821 0.158 0.171
O 0.401 0.747 0.698
O 0.653 0.008 0.664
Y has 4 O at 2.08–2.45 Å; Sc has 5 O at 1.92–2.26 Å; Al has 4 to 6 O at 1.71–2.11 Å; Hg has 2 or 4 O at 2.24–2.87 Å.

The relaxation of S23 on the coarser k-mesh, printed by the script:
step   energy/eV  volume/Å³  force/(eV/Å)  pressure/GPa  cycles
   1  -550.28426    506.551        0.2203         0.963       8
   2  -550.30872    507.868        0.0848         0.031      14
   3  -550.30962    508.241        0.0756        -0.101      11
   4  -550.31152    508.102        0.0178        -0.025      12

VASP's OSZICAR for S23, on the final 3×3×3 k-mesh:
       N       E                     dE             d eps       ncg     rms          rms(c)
DAV:   1    -0.550432449978E+03   -0.55043E+03   -0.10512E+01  7784   0.162E+01    0.600E+00
DAV:   2    -0.550334020222E+03    0.98430E-01   -0.62818E-01 10072   0.477E+00    0.532E+00
DAV:   3    -0.550321064615E+03    0.12956E-01   -0.11885E-01  9856   0.171E+00    0.268E+00
DAV:   4    -0.550320165062E+03    0.89955E-03   -0.18633E-02  9688   0.898E-01    0.620E-01
DAV:   5    -0.550319719040E+03    0.44602E-03   -0.37003E-03  9216   0.323E-01    0.169E-01
DAV:   6    -0.550319697098E+03    0.21942E-04   -0.39827E-04  8160   0.136E-01    0.112E-01
DAV:   7    -0.550319671957E+03    0.25141E-04   -0.79785E-05  6864   0.445E-02    0.335E-02
DAV:   8    -0.550319670891E+03    0.10658E-05   -0.12714E-05  4320   0.369E-02
   1 F= -.55031967E+03 E0= -.55031967E+03  d E =-.125273E-19

S24, as DFT relaxed it:
P1; a 7.197, b 7.445, c 9.602, α 99.3, β 94.2, γ 97.2
Y 0.091 0.145 0.495
Sc 0.245 0.331 0.929
Al 0.150 0.938 0.753
Al 0.548 0.129 0.986
Al 0.068 0.662 0.179
Al 0.690 0.534 0.246
Al 0.404 0.757 0.950
Al 0.807 0.863 0.944
Al 0.331 0.405 0.230
Al 0.938 0.281 0.194
Al 0.688 0.490 0.956
Al 0.022 0.566 0.757
Al 0.584 0.193 0.423
Al 0.210 0.034 0.191
Al 0.100 0.646 0.459
Al 0.823 0.187 0.754
Al 0.813 0.929 0.220
Al 0.445 0.788 0.243
Hg 0.586 0.851 0.591
Hg 0.471 0.521 0.620
O 0.502 0.308 0.880
O 0.133 0.863 0.570
O 0.254 0.801 0.101
O 0.046 0.893 0.296
O 0.354 0.947 0.865
O 0.930 0.537 0.310
O 0.853 0.687 0.075
O 0.726 0.049 0.866
O 0.609 0.675 0.877
O 0.478 0.559 0.124
O 0.401 0.238 0.553
O 0.604 0.929 0.080
O 0.276 0.638 0.330
O 0.109 0.429 0.102
O 0.970 0.792 0.812
O 0.057 0.489 0.578
O 0.731 0.337 0.095
O 0.547 0.396 0.343
O 0.853 0.421 0.824
O 0.159 0.255 0.302
O 0.349 0.192 0.094
O 0.239 0.567 0.853
O 0.748 0.132 0.573
O 0.965 0.042 0.088
O 0.804 0.156 0.320
O 0.073 0.158 0.759
O 0.678 0.776 0.316
O 0.416 0.013 0.321
Y has 8 O at 2.21–2.62 Å; Sc has 5 O at 1.96–2.17 Å; Al has 4 to 6 O at 1.72–2.15 Å; Hg has 1 or 2 O at 2.08–2.76 Å.

The relaxation of S24 on the coarser k-mesh, printed by the script:
step   energy/eV  volume/Å³  force/(eV/Å)  pressure/GPa  cycles
   1  -550.32969    499.954        0.2745          0.93       8
   2  -550.35355    501.527        0.0491        -0.034      11
   3  -550.35405    501.425        0.0144         0.007      13

VASP's OSZICAR for S24, on the final 3×3×3 k-mesh:
       N       E                     dE             d eps       ncg     rms          rms(c)
DAV:   1    -0.550483595111E+03   -0.55048E+03   -0.10270E+01  8168   0.166E+01    0.589E+00
DAV:   2    -0.550377384157E+03    0.10621E+00   -0.67466E-01  9952   0.499E+00    0.533E+00
DAV:   3    -0.550363203922E+03    0.14180E-01   -0.11787E-01 10144   0.172E+00    0.283E+00
DAV:   4    -0.550363527803E+03   -0.32388E-03   -0.32873E-02  9912   0.112E+00    0.856E-01
DAV:   5    -0.550361195469E+03    0.23323E-02   -0.91256E-03  9536   0.505E-01    0.249E-01
DAV:   6    -0.550361261114E+03   -0.65645E-04   -0.15358E-03  9096   0.212E-01    0.179E-01
DAV:   7    -0.550361212097E+03    0.49016E-04   -0.24515E-04  9248   0.113E-01    0.273E-02
DAV:   8    -0.550361205734E+03    0.63634E-05   -0.20675E-05  4896   0.378E-02
   1 F= -.55036121E+03 E0= -.55036121E+03  d E =-.853282E-83

S25, as DFT relaxed it:
P1; a 5.853, b 9.770, c 9.934, α 99.6, β 107.0, γ 90.3
Y 0.587 0.068 0.644
Sc 0.683 0.175 0.344
Al 0.540 0.450 0.563
Al 0.048 0.464 0.568
Al 0.338 0.389 0.165
Al 0.964 0.916 0.393
Al 0.841 0.379 0.152
Al 0.379 0.883 0.246
Al 0.071 0.167 0.610
Al 0.707 0.641 0.880
Al 0.209 0.651 0.890
Al 0.821 0.736 0.612
Al 0.321 0.737 0.612
Al 0.942 0.377 0.860
Al 0.443 0.386 0.858
Al 0.082 0.662 0.153
Al 0.599 0.662 0.154
Al 0.190 0.175 0.350
Hg 0.683 0.949 0.027
Hg 0.366 0.116 0.945
O 0.121 0.309 0.226
O 0.158 0.811 0.304
O 0.618 0.319 0.216
O 0.367 0.569 0.212
O 0.362 0.220 0.735
O 0.408 0.719 0.794
O 0.905 0.213 0.737
O 0.917 0.721 0.795
O 0.810 0.046 0.501
O 0.225 0.054 0.495
O 0.001 0.556 0.966
O 0.800 0.753 0.058
O 0.012 0.289 0.482
O 0.775 0.550 0.533
O 0.141 0.462 0.754
O 0.563 0.829 0.594
O 0.742 0.329 0.964
O 0.302 0.769 0.074
O 0.913 0.061 0.266
O 0.868 0.561 0.208
O 0.639 0.459 0.752
O 0.670 0.819 0.298
O 0.493 0.559 0.967
O 0.372 0.063 0.257
O 0.478 0.280 0.469
O 0.284 0.553 0.533
O 0.043 0.809 0.556
O 0.247 0.332 0.974
Y has 5 O at 2.18–2.31 Å; Sc has 6 O at 2.00–2.18 Å; Al has 4 to 6 O at 1.73–2.09 Å; Hg has 2 O at 2.09–2.46 Å.

The relaxation of S25 on the coarser k-mesh, printed by the script:
step   energy/eV  volume/Å³  force/(eV/Å)  pressure/GPa  cycles
   1  -550.05171    534.257        0.3122         0.891      10
   2  -550.07868    534.522        0.0629         0.013      14
   3  -550.07987    534.916        0.0606        -0.105      12
   4   -550.0809    534.605         0.019         0.009      11

VASP's OSZICAR for S25, on the final 4×3×3 k-mesh:
       N       E                     dE             d eps       ncg     rms          rms(c)
DAV:   1    -0.550218239901E+03   -0.55022E+03   -0.10272E+01 10688   0.162E+01    0.600E+00
DAV:   2    -0.550096130773E+03    0.12211E+00   -0.66819E-01 13672   0.507E+00    0.542E+00
DAV:   3    -0.550084528961E+03    0.11602E-01   -0.12653E-01 13512   0.152E+00    0.304E+00
DAV:   4    -0.550085796123E+03   -0.12672E-02   -0.40207E-02 13488   0.131E+00    0.902E-01
DAV:   5    -0.550081893907E+03    0.39022E-02   -0.11511E-02 13096   0.574E-01    0.257E-01
DAV:   6    -0.550081954123E+03   -0.60216E-04   -0.23797E-03 13032   0.235E-01    0.207E-01
DAV:   7    -0.550081860013E+03    0.94110E-04   -0.20567E-04 12120   0.110E-01    0.466E-02
DAV:   8    -0.550081836004E+03    0.24008E-04   -0.26322E-05  6576   0.415E-02    0.166E-02
DAV:   9    -0.550081828811E+03    0.71930E-05   -0.35995E-05  6328   0.264E-02
   1 F= -.55008183E+03 E0= -.55008183E+03  d E =-.255281E-20

S27, as DFT relaxed it:
P1; a 7.262, b 7.446, c 9.956, α 75.6, β 82.0, γ 82.2
Y 0.053 0.013 0.576
Sc 0.016 0.509 0.606
Al 0.433 0.853 0.693
Al 0.380 0.709 0.093
Al 0.304 0.172 0.853
Al 0.838 0.150 0.293
Al 0.922 0.286 0.894
Al 0.641 0.957 0.118
Al 0.548 0.429 0.839
Al 0.136 0.387 0.301
Al 0.178 0.554 0.881
Al 0.000 0.776 0.293
Al 0.790 0.677 0.854
Al 0.246 0.077 0.132
Al 0.787 0.567 0.130
Al 0.055 0.913 0.892
Al 0.512 0.333 0.114
Al 0.672 0.044 0.845
Hg 0.587 0.349 0.490
Hg 0.443 0.687 0.440
O 0.581 0.566 0.983
O 0.458 0.101 0.199
O 0.255 0.005 0.761
O 0.823 0.952 0.231
O 0.906 0.113 0.779
O 0.796 0.118 0.472
O 0.937 0.487 0.981
O 0.813 0.843 0.977
O 0.706 0.344 0.207
O 0.524 0.240 0.758
O 0.080 0.190 0.250
O 0.139 0.376 0.780
O 0.105 0.334 0.485
O 0.198 0.718 0.983
O 0.094 0.100 0.986
O 0.953 0.571 0.251
O 0.783 0.487 0.762
O 0.338 0.471 0.205
O 0.393 0.617 0.757
O 0.014 0.753 0.471
O 0.451 0.974 0.984
O 0.338 0.340 0.973
O 0.219 0.837 0.210
O 0.021 0.747 0.767
O 0.588 0.720 0.185
O 0.649 0.869 0.751
O 0.361 0.926 0.524
O 0.695 0.206 0.981
Y has 7 O at 2.21–2.50 Å; Sc has 4 O at 1.97–2.13 Å; Al has 4 to 6 O at 1.72–2.09 Å; Hg has 1 or 2 O at 2.13–2.59 Å.

The relaxation of S27 on the coarser k-mesh, printed by the script:
step   energy/eV  volume/Å³  force/(eV/Å)  pressure/GPa  cycles
   1  -550.16633    511.671        0.2563         0.908       8
   2  -550.18735    512.887        0.0766         0.017      15
   3  -550.18212    513.389        0.1355        -0.186      13
   4  -550.19054    513.423        0.0379        -0.034      12

VASP's OSZICAR for S27, on the final 3×3×3 k-mesh:
       N       E                     dE             d eps       ncg     rms          rms(c)
DAV:   1    -0.550317262025E+03   -0.55032E+03   -0.10432E+01  7864   0.165E+01    0.596E+00
DAV:   2    -0.550214196644E+03    0.10307E+00   -0.66855E-01 10008   0.521E+00    0.537E+00
DAV:   3    -0.550198694031E+03    0.15503E-01   -0.11738E-01 10040   0.175E+00    0.285E+00
DAV:   4    -0.550197723195E+03    0.97084E-03   -0.25727E-02  9944   0.965E-01    0.747E-01
DAV:   5    -0.550196301460E+03    0.14217E-02   -0.77065E-03  9528   0.458E-01    0.276E-01
DAV:   6    -0.550196330392E+03   -0.28932E-04   -0.11148E-03  8848   0.208E-01    0.168E-01
DAV:   7    -0.550196257676E+03    0.72716E-04   -0.22977E-04  8832   0.939E-02    0.580E-02
DAV:   8    -0.550196261504E+03   -0.38276E-05   -0.31210E-05  5512   0.434E-02
   1 F= -.55019626E+03 E0= -.55019626E+03  d E =-.104349E-69

S28, as DFT relaxed it:
P1; a 7.272, b 7.392, c 9.782, α 79.7, β 84.4, γ 81.8
Y 0.453 0.042 0.327
Sc 0.082 0.294 0.530
Al 0.821 0.963 0.061
Al 0.441 0.104 0.018
Al 0.955 0.646 0.821
Al 0.342 0.529 0.790
Al 0.570 0.720 0.035
Al 0.191 0.843 0.069
Al 0.716 0.405 0.790
Al 0.087 0.265 0.837
Al 0.297 0.457 0.066
Al 0.915 0.566 0.236
Al 0.463 0.206 0.632
Al 0.817 0.019 0.787
Al 0.046 0.166 0.229
Al 0.703 0.349 0.066
Al 0.226 0.899 0.795
Al 0.612 0.802 0.625
Hg 0.003 0.789 0.479
Hg 0.358 0.626 0.400
O 0.477 0.271 0.140
O 0.655 0.859 0.447
O 0.783 0.806 0.925
O 0.012 0.872 0.714
O 0.590 0.914 0.133
O 0.132 0.488 0.719
O 0.173 0.660 0.920
O 0.238 0.028 0.158
O 0.351 0.648 0.138
O 0.540 0.521 0.930
O 0.383 0.261 0.465
O 0.389 0.910 0.935
O 0.775 0.629 0.704
O 0.891 0.411 0.921
O 0.976 0.788 0.164
O 0.940 0.508 0.416
O 0.284 0.304 0.933
O 0.520 0.394 0.696
O 0.092 0.398 0.176
O 0.896 0.244 0.711
O 0.674 0.159 0.924
O 0.717 0.539 0.155
O 0.076 0.104 0.407
O 0.038 0.023 0.934
O 0.248 0.136 0.713
O 0.836 0.149 0.163
O 0.389 0.756 0.696
O 0.636 0.019 0.676
Y has 5 O at 2.14–2.41 Å; Sc has 5 O at 1.99–2.30 Å; Al has 4 to 6 O at 1.73–2.08 Å; Hg has 2 or 5 O at 2.39–2.81 Å.

The relaxation of S28 on the coarser k-mesh, printed by the script:
step   energy/eV  volume/Å³  force/(eV/Å)  pressure/GPa  cycles
   1  -550.26217    509.478        0.2263          0.97       8
   2  -550.29307    509.801          0.15        -0.018      12
   3  -550.29058    511.371        0.1687        -0.237      12
   4  -550.29967     510.58        0.0274        -0.009      11

VASP's OSZICAR for S28, on the final 3×3×3 k-mesh:
       N       E                     dE             d eps       ncg     rms          rms(c)
DAV:   1    -0.550413962914E+03   -0.55041E+03   -0.10503E+01  7840   0.164E+01    0.594E+00
DAV:   2    -0.550318175221E+03    0.95788E-01   -0.62519E-01  9904   0.474E+00    0.520E+00
DAV:   3    -0.550304931187E+03    0.13244E-01   -0.12557E-01  9784   0.176E+00    0.254E+00
DAV:   4    -0.550303569590E+03    0.13616E-02   -0.21492E-02  9856   0.945E-01    0.596E-01
DAV:   5    -0.550303118253E+03    0.45134E-03   -0.39412E-03  9592   0.349E-01    0.183E-01
DAV:   6    -0.550303103263E+03    0.14990E-04   -0.46478E-04  8136   0.146E-01    0.117E-01
DAV:   7    -0.550303073465E+03    0.29798E-04   -0.80627E-05  6664   0.532E-02    0.402E-02
DAV:   8    -0.550303076435E+03   -0.29702E-05   -0.12752E-05  4256   0.347E-02
   1 F= -.55030308E+03 E0= -.55030308E+03  d E =-.187748E-32

S30, as DFT relaxed it:
P1; a 7.333, b 7.409, c 9.679, α 80.4, β 82.5, γ 81.7
Y 0.688 0.890 0.493
Sc 0.157 0.139 0.467
Al 0.886 0.418 0.727
Al 0.902 0.582 0.981
Al 0.378 0.033 0.192
Al 0.502 0.667 0.177
Al 0.238 0.286 0.899
Al 0.166 0.837 0.961
Al 0.622 0.282 0.237
Al 0.751 0.903 0.174
Al 0.530 0.577 0.775
Al 0.403 0.970 0.741
Al 0.873 0.477 0.408
Al 0.993 0.161 0.189
Al 0.851 0.990 0.763
Al 0.658 0.303 0.965
Al 0.114 0.777 0.237
Al 0.248 0.417 0.188
Hg 0.151 0.711 0.620
Hg 0.411 0.493 0.510
O 0.696 0.589 0.616
O 0.060 0.450 0.836
O 0.219 0.228 0.085
O 0.155 0.983 0.306
O 0.726 0.532 0.870
O 0.536 0.844 0.291
O 0.333 0.849 0.091
O 0.972 0.808 0.866
O 0.354 0.746 0.822
O 0.494 0.451 0.105
O 0.989 0.362 0.559
O 0.110 0.607 0.076
O 0.388 0.218 0.304
O 0.597 0.100 0.086
O 0.225 0.072 0.849
O 0.378 0.009 0.562
O 0.728 0.709 0.092
O 0.657 0.433 0.359
O 0.639 0.945 0.725
O 0.779 0.081 0.301
O 0.835 0.332 0.088
O 0.458 0.358 0.848
O 0.963 0.972 0.586
O 0.986 0.949 0.103
O 0.903 0.713 0.346
O 0.814 0.204 0.820
O 0.286 0.592 0.292
O 0.034 0.335 0.300
Y has 7 O at 2.23–2.50 Å; Sc has 6 O at 2.01–2.23 Å; Al has 4 to 6 O at 1.71–2.06 Å; Hg has 1 or 2 O at 2.21–2.37 Å.

The relaxation of S30 on the coarser k-mesh, printed by the script:
step   energy/eV  volume/Å³  force/(eV/Å)  pressure/GPa  cycles
   1  -550.15801    508.916        0.2691         0.961       8
   2  -550.18428     509.79        0.0516        -0.005      14
   3  -550.18565    510.041        0.0167        -0.052      11

VASP's OSZICAR for S30, on the final 3×3×3 k-mesh:
       N       E                     dE             d eps       ncg     rms          rms(c)
DAV:   1    -0.550314252825E+03   -0.55031E+03   -0.10453E+01  7832   0.162E+01    0.595E+00
DAV:   2    -0.550209450755E+03    0.10480E+00   -0.64522E-01  9976   0.477E+00    0.538E+00
DAV:   3    -0.550195357185E+03    0.14094E-01   -0.11828E-01 10000   0.163E+00    0.283E+00
DAV:   4    -0.550195787156E+03   -0.42997E-03   -0.29231E-02  9904   0.104E+00    0.833E-01
DAV:   5    -0.550193952123E+03    0.18350E-02   -0.77378E-03  9800   0.443E-01    0.208E-01
DAV:   6    -0.550193972103E+03   -0.19980E-04   -0.89816E-04  8144   0.146E-01    0.137E-01
DAV:   7    -0.550193953274E+03    0.18829E-04   -0.88023E-05  7256   0.759E-02    0.249E-02
DAV:   8    -0.550193946985E+03    0.62890E-05   -0.17824E-05  4384   0.294E-02
   1 F= -.55019395E+03 E0= -.55019395E+03  d E =-.436358-100

S94, as DFT relaxed it:
Cm; a 18.944, b 5.758, c 9.599, α 90.0, β 95.7, γ 90.0
Y 2a 0.604 0.000 0.069
Sc 2a 0.968 0.000 0.463
Al 2a 0.553 0.000 0.437
Al 2a 0.849 0.500 0.416
Al 2a 0.959 0.000 0.917
Al 2a 0.824 0.000 0.388
Al 2a 0.946 0.500 0.910
Al 2a 0.571 0.500 0.158
Al 2a 0.702 0.000 0.765
Al 2a 0.697 0.500 0.638
Al 4b 0.560 0.248 0.718
Al 4b 0.693 0.235 0.364
Al 4b 0.845 0.254 0.671
Al 4b 0.947 0.260 0.184
Hg 2a 0.797 0.000 0.037
Hg 2a 0.757 0.500 0.044
O 2a 0.694 0.000 0.945
O 4b 0.911 0.244 0.826
O 4b 0.888 0.758 0.327
O 4b 0.634 0.719 0.209
O 4b 0.653 0.745 0.711
O 4b 0.515 0.279 0.038
O 4b 0.783 0.266 0.460
O 2a 0.501 0.500 0.270
O 4b 0.529 0.236 0.541
O 2a 0.647 0.000 0.443
O 2a 0.540 0.000 0.817
O 2a 0.784 0.500 0.719
O 2a 0.904 0.000 0.079
O 2a 0.883 0.000 0.570
O 2a 0.743 0.000 0.268
O 2a 0.788 0.000 0.722
O 2a 0.890 0.500 0.589
O 2a 0.909 0.500 0.076
O 2a 0.505 0.000 0.272
O 2a 0.532 0.500 0.793
O 2a 0.667 0.500 0.456
Y has 5 O at 2.14–2.33 Å; Sc has 6 O at 1.99–2.36 Å; Al has 4 to 6 O at 1.72–2.06 Å; Hg has 2 or 6 O at 2.03–3.22 Å.

The relaxation of S94 on the coarser k-mesh, printed by the script:
step   energy/eV  volume/Å³  force/(eV/Å)  pressure/GPa  cycles
   1  -549.76668    519.682        0.2798          0.74      10
   2  -549.78376    520.911        0.0292         0.007      13

VASP's OSZICAR for S94, on the final 4×3×3 k-mesh:
       N       E                     dE             d eps       ncg     rms          rms(c)
DAV:   1    -0.549922253744E+03   -0.54992E+03   -0.10093E+01 10968   0.163E+01    0.588E+00
DAV:   2    -0.549800572274E+03    0.12168E+00   -0.70292E-01 13624   0.522E+00    0.536E+00
DAV:   3    -0.549786575114E+03    0.13997E-01   -0.11934E-01 13624   0.171E+00    0.308E+00
DAV:   4    -0.549787175384E+03   -0.60027E-03   -0.35473E-02 13120   0.120E+00    0.857E-01
DAV:   5    -0.549784117467E+03    0.30579E-02   -0.12159E-02 13256   0.597E-01    0.283E-01
DAV:   6    -0.549784195592E+03   -0.78125E-04   -0.22694E-03 11088   0.267E-01    0.179E-01
DAV:   7    -0.549784128589E+03    0.67003E-04   -0.31989E-04 12576   0.109E-01    0.741E-02
DAV:   8    -0.549784088273E+03    0.40316E-04   -0.11301E-04 11048   0.797E-02    0.316E-02
DAV:   9    -0.549784071404E+03    0.16868E-04   -0.31061E-05  6552   0.286E-02    0.904E-03
DAV:  10    -0.549784073372E+03   -0.19676E-05   -0.64987E-06  5040   0.270E-02
   1 F= -.54978407E+03 E0= -.54978407E+03  d E =-.343113E-96

S181, as DFT relaxed it:
Cm; a 18.906, b 5.830, c 9.391, α 90.0, β 91.3, γ 90.0
Y 2a 0.106 0.500 0.076
Sc 2a 0.319 0.500 0.383
Al 2a 0.038 0.500 0.441
Al 2a 0.482 0.500 0.482
Al 2a 0.338 0.000 0.408
Al 2a 0.469 0.500 0.916
Al 2a 0.457 0.000 0.898
Al 2a 0.065 0.000 0.167
Al 2a 0.212 0.500 0.759
Al 2a 0.219 0.000 0.612
Al 4b 0.075 0.753 0.712
Al 4b 0.180 0.734 0.370
Al 4b 0.358 0.756 0.678
Al 4b 0.442 0.766 0.179
Hg 2a 0.299 0.500 0.031
Hg 2a 0.257 0.000 0.042
O 2a 0.199 0.500 0.944
O 4b 0.426 0.743 0.817
O 4b 0.370 0.231 0.300
O 4b 0.125 0.219 0.216
O 4b 0.168 0.246 0.700
O 4b 0.017 0.783 0.044
O 4b 0.268 0.784 0.480
O 2a 0.490 0.500 0.290
O 4b 0.026 0.751 0.547
O 2a 0.132 0.500 0.452
O 2a 0.051 0.500 0.811
O 2a 0.297 0.000 0.733
O 2a 0.405 0.500 0.074
O 2a 0.396 0.500 0.559
O 2a 0.227 0.500 0.274
O 2a 0.303 0.500 0.729
O 2a 0.392 0.000 0.566
O 2a 0.412 0.000 0.062
O 2a 0.496 0.000 0.276
O 2a 0.049 0.000 0.799
O 2a 0.156 0.000 0.457
Y has 5 O at 2.13–2.37 Å; Sc has 6 O at 2.00–2.18 Å; Al has 4 to 6 O at 1.73–2.07 Å; Hg has 2 or 8 O at 2.03–3.47 Å.

The relaxation of S181 on the coarser k-mesh, printed by the script:
step   energy/eV  volume/Å³  force/(eV/Å)  pressure/GPa  cycles
   1  -549.53413    516.018        0.3002         0.746      10
   2  -549.54809     517.41        0.0187        -0.044      11

VASP's OSZICAR for S181, on the final 4×3×3 k-mesh:
       N       E                     dE             d eps       ncg     rms          rms(c)
DAV:   1    -0.549685742090E+03   -0.54969E+03   -0.99969E+00 10872   0.163E+01    0.594E+00
DAV:   2    -0.549562683695E+03    0.12306E+00   -0.68158E-01 13632   0.519E+00    0.531E+00
DAV:   3    -0.549551121313E+03    0.11562E-01   -0.13070E-01 13472   0.166E+00    0.292E+00
DAV:   4    -0.549552170018E+03   -0.10487E-02   -0.42376E-02 13136   0.128E+00    0.864E-01
DAV:   5    -0.549548645974E+03    0.35240E-02   -0.11632E-02 13624   0.601E-01    0.240E-01
DAV:   6    -0.549548762075E+03   -0.11610E-03   -0.22862E-03 12704   0.224E-01    0.168E-01
DAV:   7    -0.549548683875E+03    0.78200E-04   -0.21587E-04 12200   0.106E-01    0.549E-02
DAV:   8    -0.549548655878E+03    0.27997E-04   -0.58817E-05  9064   0.499E-02    0.144E-02
DAV:   9    -0.549548649695E+03    0.61825E-05   -0.14169E-05  5624   0.294E-02
   1 F= -.54954865E+03 E0= -.54954865E+03  d E =-.443804E-31
